# A molecule's splitting by DFT for S1: In2Ni3Si3

Its self-consistent runs, the preliminary ones and those for corrections included. Energies and band edges depend on the program, functional, cutoff and k-points. A gap that is reported also takes in k-points off these meshes
| Program | Functional | Cutoff (eV) | Cell | Å³/atom | k-points | Energy (eV) | Band edges on its mesh (eV) | Pressure (GPa) | Largest force (eV/Å) |
| --- | --- | --- | --- | --- | --- | --- | --- | --- | --- |
| Our DFT code | r2scan | 500 | Ni12In8Si12 | 15.059 | 13 | −122716.00786 |  | 1.189 | 0.0705 |
| Our DFT code | r2scan | 500 | Ni12In8Si12 | 15.239 | 42 | −122716.09877 |  | 0.012 | 0.0057 |
| Our DFT code | r2scan | 500 | Ni12In8Si12 | 15.239 | 98 | −122716.09530 |  | 0.020 | 0.0298 |
| Our DFT code | r2scan | 500 | In8Si12Ni12 | 22.111 | 42 | −122715.17299 |  | −0.573 | 0.2450 |
| Our DFT code | r2scan | 500 | In8Si12Ni12 | 22.111 | 42 | −122715.18937 |  | −0.641 | 0.2463 |
| Our DFT code | r2scan (spin) | 500 | O2 | 975.000 | 1 | −1131.96611 | −7.3214 −3.9109 | −0.000 | 0.0026 |
| Our DFT code | r2scan (spin) | 500 | O2 | 975.000 | 1 | −1131.96611 | −7.3214 −3.9109 | −0.000 | 0.0023 |
| Our DFT code | r2scan (spin) | 500 | In16Si24Ni24O2 | 21.440 | 13 | −246563.24400 |  | −0.144 | 1.0459 |
| Our DFT code | r2scan | 500 | In16Si24Ni24 | 22.111 | 13 | −245430.39831 |  | −0.550 | 0.2369 |
| Our DFT code | r2scan (spin) | 500 | In16Si24Ni24O2 | 21.440 | 13 | −246562.92924 |  | −0.353 | 0.9655 |
| Our DFT code | r2scan | 500 | In16Si24Ni24 | 22.111 | 13 | −245430.43721 |  | −0.615 | 0.2379 |
| Our DFT code | r2scan (spin) | 500 | In16Si24Ni24O2 | 21.440 | 13 | −246563.10944 |  | −0.394 | 0.3107 |
| Our DFT code | r2scan (spin) | 500 | In16Si24Ni24O2 | 21.440 | 13 | −246562.83595 |  | −0.277 | 0.8331 |
| Our DFT code | r2scan (spin) | 500 | In16Si24Ni24O2 | 21.440 | 13 | −246562.83243 |  | −0.397 | 0.7988 |
| Our DFT code | r2scan (spin) | 500 | In16Si24Ni24O2 | 21.440 | 13 | −246562.85730 |  | −0.398 | 0.7316 |
| Our DFT code | r2scan (spin) | 500 | In16Si24Ni24O2 | 21.440 | 13 | −246563.28432 |  | −0.122 | 0.3456 |
| Our DFT code | r2scan (spin) | 500 | In16Si24Ni24O2 | 21.440 | 13 | −246563.29250 |  | −0.117 | 0.2525 |
| Our DFT code | r2scan (spin) | 500 | In16Si24Ni24O2 | 21.440 | 13 | −246563.30027 |  | −0.115 | 0.2301 |
| Our DFT code | r2scan (spin) | 500 | In16Si24Ni24O2 | 21.440 | 13 | −246563.30491 |  | −0.131 | 0.2300 |
| Our DFT code | r2scan (spin) | 500 | In16Si24Ni24O2 | 21.440 | 13 | −246563.30611 |  | −0.131 | 0.2300 |
| Our DFT code | r2scan (spin) | 500 | In16Si24Ni24O2 | 21.440 | 13 | −246563.61457 |  | −0.177 | 2.2008 |
| Our DFT code | r2scan (spin) | 500 | In16Si24Ni24O2 | 21.440 | 13 | −246562.43388 |  | −0.626 | 0.2377 |
| Our DFT code | r2scan (spin) | 500 | In16Si24Ni24O2 | 21.440 | 13 | −246562.44038 |  | −0.663 | 0.8823 |
| Our DFT code | r2scan (spin) | 500 | In16Si24Ni24O2 | 21.440 | 13 | −246562.44799 |  | −0.684 | 1.3085 |
| Our DFT code | r2scan (spin) | 500 | In16Si24Ni24O2 | 21.440 | 13 | −246562.45321 |  | −0.690 | 1.4176 |
| Our DFT code | r2scan (spin) | 500 | In16Si24Ni24O2 | 21.440 | 13 | −246562.45130 |  | −0.692 | 1.3685 |
| Our DFT code | r2scan (spin) | 500 | In16Si24Ni24O2 | 21.440 | 13 | −246562.50505 |  | −0.722 | 1.4169 |
| Our DFT code | r2scan (spin) | 500 | In16Si24Ni24O2 | 21.440 | 13 | −246562.59718 |  | −0.719 | 1.5226 |
| Our DFT code | r2scan (spin) | 500 | In16Si24Ni24O2 | 21.440 | 13 | −246562.67450 |  | −0.716 | 0.7334 |
| Our DFT code | r2scan (spin) | 500 | In16Si24Ni24O2 | 21.440 | 13 | −246562.80233 |  | −0.645 | 0.5757 |
| Our DFT code | r2scan (spin) | 500 | In16Si24Ni24O2 | 21.440 | 13 | −246562.95960 |  | −0.584 | 0.4116 |
| Our DFT code | r2scan (spin) | 500 | In16Si24Ni24O2 | 21.440 | 13 | −246563.12271 |  | −0.508 | 0.5928 |
| Our DFT code | r2scan (spin) | 500 | In16Si24Ni24O2 | 21.440 | 13 | −246563.16202 |  | −0.513 | 0.5717 |
| Our DFT code | r2scan (spin) | 500 | In16Si24Ni24O2 | 21.440 | 13 | −246562.93758 |  | −0.427 | 1.0205 |
| Our DFT code | r2scan (spin) | 500 | In16Si24Ni24O2 | 21.440 | 13 | −246563.06208 |  | −0.422 | 1.4951 |
| Our DFT code | r2scan (spin) | 500 | In16Si24Ni24O2 | 21.440 | 13 | −246562.92025 |  | −0.524 | 1.3977 |
| Our DFT code | r2scan (spin) | 500 | In16Si24Ni24O2 | 21.440 | 13 | −246562.83778 |  | −0.519 | 1.3560 |
| Our DFT code | r2scan (spin) | 500 | In16Si24Ni24O2 | 21.440 | 13 | −246562.71087 |  | −0.487 | 1.1911 |
| Our DFT code | r2scan (spin) | 500 | In16Si24Ni24O2 | 21.440 | 13 | −246562.50501 |  | −0.441 | 1.3470 |
| Our DFT code | r2scan (spin) | 500 | In16Si24Ni24O2 | 21.440 | 13 | −246562.75441 |  | −0.511 | 0.8916 |
| Our DFT code | r2scan (spin) | 500 | In16Si24Ni24O2 | 21.440 | 13 | −246562.73514 |  | −0.474 | 0.9529 |
| Our DFT code | r2scan (spin) | 500 | In16Si24Ni24O2 | 21.440 | 13 | −246562.80091 |  | −0.274 | 1.4503 |
| Our DFT code | r2scan (spin) | 500 | In16Si24Ni24O2 | 21.440 | 13 | −246562.92100 |  | −0.349 | 0.5781 |
| Our DFT code | r2scan (spin) | 500 | In16Si24Ni24O2 | 21.440 | 13 | −246563.01527 |  | −0.385 | 0.5586 |
| Our DFT code | r2scan (spin) | 500 | In16Si24Ni24O2 | 21.440 | 13 | −246563.15380 |  | −0.417 | 0.5280 |
| Our DFT code | r2scan (spin) | 500 | In16Si24Ni24O2 | 21.440 | 13 | −246563.19735 |  | −0.439 | 0.5217 |
| Our DFT code | r2scan (spin) | 500 | In16Si24Ni24O2 | 21.440 | 13 | −246563.21976 |  | −0.441 | 0.5285 |
| Our DFT code | r2scan (spin) | 500 | In16Si24Ni24O2 | 21.440 | 13 | −246563.32635 |  | −0.513 | 0.4657 |
| Our DFT code | r2scan (spin) | 500 | In16Si24Ni24O2 | 21.440 | 13 | −246563.41443 |  | −0.558 | 0.4655 |
| Our DFT code | r2scan (spin) | 500 | In16Si24Ni24O2 | 21.440 | 13 | −246563.44417 |  | −0.593 | 0.5196 |
| Our DFT code | r2scan (spin) | 500 | In16Si24Ni24O2 | 21.440 | 13 | −246563.43599 |  | −0.528 | 0.4073 |
| Our DFT code | r2scan (spin) | 500 | In16Si24Ni24O2 | 21.440 | 13 | −246563.41935 |  | −0.489 | 0.2961 |
| Our DFT code | r2scan (spin) | 500 | In16Si24Ni24O2 | 21.440 | 13 | −246563.44560 |  | −0.474 | 0.3143 |
| Our DFT code | r2scan (spin) | 500 | In16Si24Ni24O2 | 21.440 | 13 | −246563.46630 |  | −0.462 | 0.2349 |
| Our DFT code | r2scan (spin) | 500 | In16Si24Ni24O2 | 21.440 | 13 | −246563.48439 |  | −0.448 | 0.2378 |
| Our DFT code | r2scan (spin) | 500 | In16Si24Ni24O2 | 21.440 | 13 | −246563.50765 |  | −0.433 | 0.2457 |
| Our DFT code | r2scan (spin) | 500 | In16Si24Ni24O2 | 21.440 | 13 | −246562.39158 |  | −0.565 | 0.2337 |
| Our DFT code | r2scan (spin) | 500 | In16Si24Ni24O2 | 21.440 | 13 | −246562.36334 |  | −0.724 | 1.1808 |
| Our DFT code | r2scan (spin) | 500 | In16Si24Ni24O2 | 21.440 | 13 | −246562.33997 |  | −0.702 | 1.1151 |
| Our DFT code | r2scan (spin) | 500 | In16Si24Ni24O2 | 21.440 | 13 | −246562.29096 |  | −0.830 | 1.1606 |
| Our DFT code | r2scan (spin) | 500 | In16Si24Ni24O2 | 21.440 | 13 | −246562.26686 |  | −0.831 | 1.3353 |
| Our DFT code | r2scan (spin) | 500 | In16Si24Ni24O2 | 21.440 | 13 | −246562.34025 |  | −0.883 | 0.4628 |
| Our DFT code | r2scan (spin) | 500 | In16Si24Ni24O2 | 21.440 | 13 | −246562.55672 |  | −0.876 | 0.7601 |
| Our DFT code | r2scan (spin) | 500 | In16Si24Ni24O2 | 21.440 | 13 | −246562.84049 |  | −0.711 | 0.5221 |
| Our DFT code | r2scan (spin) | 500 | In16Si24Ni24O2 | 21.440 | 13 | −246562.87449 |  | −0.659 | 0.4708 |
| Our DFT code | r2scan (spin) | 500 | In16Si24Ni24O2 | 21.440 | 13 | −246563.01434 |  | −0.523 | 0.3111 |
| Our DFT code | r2scan (spin) | 500 | In16Si24Ni24O2 | 21.440 | 13 | −246563.17265 |  | −0.462 | 0.4541 |
| Our DFT code | r2scan (spin) | 500 | In16Si24Ni24O2 | 21.440 | 13 | −246563.38428 |  | −0.385 | 0.2600 |
| Our DFT code | r2scan (spin) | 500 | In16Si24Ni24O2 | 21.440 | 13 | −246563.46346 |  | −0.275 | 0.2296 |
| Our DFT code | r2scan (spin) | 500 | In16Si24Ni24O2 | 21.440 | 13 | −246563.49012 |  | −0.228 | 0.2296 |
| Our DFT code | r2scan (spin) | 500 | In16Si24Ni24O2 | 21.440 | 13 | −246562.40704 |  | −0.784 | 1.0068 |
| Our DFT code | r2scan (spin) | 500 | In16Si24Ni24O2 | 21.440 | 13 | −246562.46863 |  | −0.587 | 1.4028 |
| Our DFT code | r2scan (spin) | 500 | In16Si24Ni24O2 | 21.440 | 13 | −246562.48639 |  | −0.654 | 0.2972 |
| Our DFT code | r2scan (spin) | 500 | In16Si24Ni24O2 | 21.440 | 13 | −246562.46865 |  | −0.636 | 0.3774 |
| Our DFT code | r2scan (spin) | 500 | In16Si24Ni24O2 | 21.440 | 13 | −246562.46571 |  | −0.607 | 0.2470 |
| Our DFT code | r2scan (spin) | 500 | In16Si24Ni24O2 | 21.440 | 13 | −246562.45258 |  | −0.614 | 0.2484 |
| Our DFT code | r2scan (spin) | 500 | In16Si24Ni24O2 | 21.440 | 13 | −246562.44734 |  | −0.573 | 0.2300 |
| Our DFT code | r2scan (spin) | 500 | In16Si24Ni24O2 | 21.440 | 13 | −246562.43663 |  | −0.557 | 0.2300 |
| Our DFT code | r2scan (spin) | 500 | In16Si24Ni24O2 | 21.440 | 13 | −246562.43170 |  | −0.548 | 0.3961 |
| Our DFT code | r2scan (spin) | 500 | In16Si24Ni24O2 | 21.440 | 13 | −246562.43232 |  | −0.502 | 0.3098 |
| Our DFT code | r2scan (spin) | 500 | In16Si24Ni24O2 | 21.440 | 13 | −246562.42906 |  | −0.515 | 0.2300 |
| Our DFT code | r2scan (spin) | 500 | In16Si24Ni24O2 | 21.440 | 13 | −246562.42143 |  | −0.511 | 0.2300 |
| Our DFT code | r2scan (spin) | 500 | In16Si24Ni24O2 | 21.440 | 13 | −246562.41733 |  | −0.477 | 0.2301 |
| Our DFT code | r2scan (spin) | 500 | In16Si24Ni24O2 | 21.440 | 13 | −246563.35152 |  | −0.380 | 0.2893 |
| Our DFT code | r2scan (spin) | 500 | In16Si24Ni24O2 | 21.440 | 13 | −246563.29490 |  | −0.385 | 0.2941 |
| Our DFT code | r2scan (spin) | 500 | In16Si24Ni24O2 | 21.440 | 13 | −246563.13918 |  | −0.363 | 0.3421 |
| Our DFT code | r2scan (spin) | 500 | In16Si24Ni24O2 | 21.440 | 13 | −246563.53452 |  | −0.084 | 0.2297 |
| Our DFT code | r2scan (spin) | 500 | In16Si24Ni24O2 | 21.440 | 13 | −246563.48222 |  | −0.437 | 0.3192 |
| Our DFT code | r2scan (spin) | 500 | In16Si24Ni24O2 | 21.440 | 13 | −246566.44262 |  | −0.050 | 0.3993 |
| Our DFT code | r2scan (spin) | 500 | In16Si24Ni24O2 | 21.440 | 25 | −246563.26705 |  | −0.128 | 0.2336 |
| Our DFT code | r2scan | 500 | In16Si24Ni24 | 22.111 | 25 | −245430.37827 |  | −0.556 | 0.2599 |
| Our DFT code | r2scan | 500 | In16Si24Ni24 | 22.111 | 13 | −245430.39918 |  | −0.514 | 0.2647 |
| Our DFT code | r2scan (spin) | 500 | In16Si24Ni24O2 | 21.440 | 25 | −246563.49217 |  | −0.083 | 0.2076 |
| Our DFT code | r2scan | 500 | In16Si24Ni24 | 22.111 | 13 | −245430.39834 |  | −0.517 | 0.2369 |
| Our DFT code | r2scan (spin) | 500 | In16Si24Ni24O2 | 21.440 | 25 | −246566.40113 |  | −0.045 | 0.4100 |
